# Thermal conductivity of the lattice: Ba2AuF7, polymorph S8

The nominal charges in Ba2AuF7 are Ba +2, Au +3 and F -1.

Thermal conductivity of the lattice of polymorph S8, from three-phonon and isotope scattering in the learned potential (phono3py, relaxation times, with the terms between branches)
| T (K) | Mean over directions (W/(m K)) | Share from coherence between branches |
| --- | --- | --- |
| 100 | 1.43 | 21% |
| 200 | 0.970 | 42% |
| 300 | 0.834 | 54% |
| 600 | 0.685 | 71% |
| 900 | 0.629 | 79% |

At 300 K, in W/(m K)
| Mean | Error bar | Along a | Along b | Along c | Mean with 30 nm grains |
| --- | --- | --- | --- | --- | --- |
| 0.8 | ±0.3 | 0.765 | 0.881 | 1.03 | 0.726 |

Sources of the error bar of S8, added in quadrature
| Source | Arithmetic | Change (W/(m K)) |
| --- | --- | --- |
| Mesh, carried on to an endless one | (0.834 − 0.728)/(∛(60/24) − 1) | 0.297 |
| Range of the constants | 0.741 − 0.728 | 0.013 |

Diffusivity κ/C and effusivity √(κC) of S8, from the mean conductivity and the harmonic heat capacity
| T (K) | κ (W/(m K)) | C (MJ/(m³ K)) | Diffusivity (mm²/s) | Effusivity (W √s/(m² K)) |
| --- | --- | --- | --- | --- |
| 100 | 1.43 | 1.35 | 1.06 | 1390 |
| 300 | 0.834 | 2.22 | 0.376 | 1360 |
| 600 | 0.685 | 2.44 | 0.281 | 1290 |

The modes of S8 at 300 K, with medians weighted by the heat carried as particles
| Median frequency (THz) | Speed (km/s) | Lifetime (ps) | Mean free path (nm) |
| --- | --- | --- | --- |
| 0.7 | 2.46 | 3.5 | 10 |

Anharmonicity of S8
| T (K) | Width ÷ frequency, capped at 100%, mean by heat capacity | Heat capacity in overdamped modes | Anharmonic share of the rms force |
| --- | --- | --- | --- |
| 100 | 2.5% | 0.0% | 19% |
| 300 | 6.6% | 0.0% | 31% |
| 600 | 12.6% | 0.0% | 41% |

Limits and warnings
The bar is the mean's alone, and covers the mesh and the range of the third-order constants, but those constants weren't tested against DFT for S8. It doesn't cover the harmonic supercell's size, four-phonon scattering, the shift of frequencies with temperature or defects, which may matter more.
In S8 a coarser mesh changes the value at 300 K by −13%, so it isn't converged to better than that.
In S8 a single mode and its images carry 22% of the particle part, which a finer mesh may change.
With the force constants interpolated between the supercell's own wave vectors, S8 has imaginary modes down to 0.52i THz, which are left out of any sum that meets them. At q = (−3/10, −1/10, 1/10) in the conventional cell's reciprocal axes, interpolation gives 0.52i THz, and a supercell that holds that wave vector gives 0.54 THz. So that mode is an artefact of the interpolation. False softness tends to overstate the atoms' thermal motion, and makes other values that hang on the lowest modes less sure.
In S8 41% of the rms force at 600 K isn't harmonic, so its values at that temperature and above are rough.
No separate long-range electric term is added to the phonons, so the splitting of longitudinal from transverse optical modes is missing at Γ and rough near it.
The values are for a perfect crystal, and assume that the phase survives at each temperature.

Wall time and hardware
The test of anharmonicity, the third-order constants and phono3py's three runs, in the learned potential, for S8 (60 atoms in the cell): 1,288 s on one H100 and 20 CPU cores, both shared with up to five other calculations.


The mesh misses the longest sound waves, which its part of the bar doesn't cover. In other structures that left the conductivity
  too low as a rule, most of all when cold. The Lorentzian lines also overstate the terms between branches, by up to 3% of the
  mean at 300 K in a rough test with damped oscillators, and by more when hot.